# A search for the first decomposition for F2-1: YScAl16Hg2O28

Its self-consistent runs, the preliminary ones and those for corrections included. Energies and band edges depend on the cutoff and k-points, and different programs and functionals share no zero
| Program | Functional | Cutoff (eV) | Cell | Å³/atom | k-points | Energy (eV) | Pressure (GPa) | Largest force (eV/Å) |
| --- | --- | --- | --- | --- | --- | --- | --- | --- |
| VASP | r2scan+rvv10 (spin) | 500 | Al4O6 | 8.514 | 13 | −95.09788 |  | 0.0292 |
| VASP | r2scan+rvv10 | 600 | Al4O6 | 8.441 | 10 | −95.10422 | 0.030 | 0.0027 |
| VASP | r2scan+rvv10 | 600 | Al4O6 | 8.441 | 32 | −95.10554 | 0.064 | 0.0028 |
| VASP | r2scan+rvv10 (spin) | 500 | Hg4O4 | 16.745 | 16 | −221.33204 |  | 0.0650 |
| VASP | r2scan+rvv10 | 600 | Hg4O4 | 16.084 | 10 | −221.40338 | 0.040 | 0.0021 |
| VASP | r2scan+rvv10 | 600 | Hg4O4 | 16.084 | 36 | −221.39152 | 0.082 | 0.0040 |
| VASP | r2scan+rvv10 (spin) | 500 | Sc6Al2O12 | 11.014 | 6 | −239.67618 |  | 0.1189 |
| VASP | r2scan+rvv10 | 600 | Sc6Al2O12 | 10.898 | 6 | −239.73476 | 0.063 | 0.0097 |
| VASP | r2scan+rvv10 | 600 | Sc6Al2O12 | 10.898 | 20 | −239.73561 | 0.031 | 0.0108 |
| VASP | r2scan+rvv10 (spin) | 500 | Y12Al20O48 | 10.815 | 3 | −942.41381 |  | 0.0539 |
| VASP | r2scan+rvv10 | 600 | Y12Al20O48 | 10.757 | 3 | −942.42370 | 0.024 | 0.0019 |
| VASP | r2scan+rvv10 | 600 | Y12Al20O48 | 10.757 | 4 | −942.42467 | 0.025 | 0.0017 |
| VASP | r2scan+rvv10 (spin) | 500 | Sc1Al3 | 17.205 | 10 | −35.51812 |  | 0.0000 |
| VASP | r2scan+rvv10 | 600 | Sc1Al3 | 16.955 | 10 | −35.45157 | 0.114 | 0.0000 |
| VASP | r2scan+rvv10 | 600 | Sc1Al3 | 16.955 | 70 | −35.51518 | −0.018 | 0.0000 |
| VASP | r2scan+rvv10 (spin) | 500 | Hg8Y1 | 24.134 | 8 | −411.41990 |  | 0.1216 |
| VASP | r2scan+rvv10 | 600 | Hg8Y1 | 23.433 | 9 | −411.45762 | 0.128 | 0.0147 |
| VASP | r2scan+rvv10 (spin) | 500 | Hg8Y1 | 23.433 | 26 | −411.27365 |  | 0.0760 |
| VASP | r2scan+rvv10 | 500 | Hg8Y1 | 23.433 | 26 | −411.27366 |  | 0.0758 |
| VASP | r2scan+rvv10 | 600 | Hg8Y1 | 23.433 | 42 | −411.39475 | 0.249 | 0.0675 |
| VASP | r2scan+rvv10 (spin) | 500 | Sc16O24 | 11.878 | 4 | −512.31870 |  | 0.0277 |
| VASP | r2scan+rvv10 | 600 | Sc16O24 | 11.799 | 3 | −512.43558 | 0.030 | 0.0024 |
| VASP | r2scan+rvv10 | 600 | Sc16O24 | 11.799 | 8 | −512.43739 | 0.024 | 0.0014 |
| VASP | r2scan+rvv10 (spin) | 500 | Y12Sc8Al12O48 | 11.710 | 3 | −1007.79977 |  | 0.0625 |
| VASP | r2scan+rvv10 | 600 | Y12Sc8Al12O48 | 11.641 | 3 | −1007.85633 | 0.042 | 0.0033 |
| VASP | r2scan+rvv10 | 600 | Y12Sc8Al12O48 | 11.641 | 4 | −1007.85302 | 0.015 | 0.0037 |
